# A search under pressure: TiSi3PbSe9

DFT here is VASP in r²SCAN+rVV10.

P1 at 10 GPa, as DFT relaxed it:
P1; a 6.410, b 6.839, c 12.971, α 89.3, β 88.0, γ 75.2
Ti 0.206 0.455 0.712
Ti 0.209 0.936 0.714
Si 0.667 0.866 0.105
Si 0.304 0.115 0.917
Si 0.989 0.245 0.505
Si 0.797 0.055 0.302
Si 0.781 0.540 0.303
Si 0.990 0.740 0.513
Pb 0.714 0.346 0.919
Pb 0.264 0.632 0.109
Se 0.909 0.759 0.693
Se 0.918 0.255 0.685
Se 0.928 0.031 0.123
Se 0.860 0.522 0.122
Se 0.718 0.056 0.486
Se 0.715 0.563 0.488
Se 0.515 0.862 0.272
Se 0.576 0.791 0.946
Se 0.488 0.619 0.727
Se 0.520 0.358 0.288
Se 0.394 0.191 0.077
Se 0.486 0.119 0.756
Se 0.265 0.421 0.522
Se 0.261 0.929 0.521
Se 0.113 0.461 0.901
Se 0.042 0.954 0.893
Se 0.052 0.730 0.325
Se 0.066 0.233 0.324
Ti has 6 Se at 2.37–2.60 Å; Si has 5 or 6 Se at 2.26–2.53 Å; Pb has 8 Se at 2.87–3.33 Å.

VASP's OSZICAR for P1 at 10 GPa, and the stress from its OUTCAR, to which the script adds a correction for the finite basis (the Pulay stress):
       N       E                     dE             d eps       ncg     rms          rms(c)
DAV:   1    -0.464581264248E+03   -0.46458E+03   -0.11575E+01  8176   0.361E+01    0.806E+00
DAV:   2    -0.462546951133E+03    0.20343E+01   -0.49890E+00  8136   0.246E+01    0.102E+01
DAV:   3    -0.461914438026E+03    0.63251E+00   -0.10763E+01  8064   0.308E+01    0.434E+00
DAV:   4    -0.461578723254E+03    0.33571E+00   -0.79283E-01  8832   0.679E+00    0.174E+00
DAV:   5    -0.461619488088E+03   -0.40765E-01   -0.21716E-01  8064   0.239E+00    0.135E+00
DAV:   6    -0.461600933212E+03    0.18555E-01   -0.53690E-02  9024   0.229E+00    0.639E-01
DAV:   7    -0.461601134987E+03   -0.20177E-03   -0.35060E-02  9064   0.177E+00    0.580E-01
DAV:   8    -0.461596281665E+03    0.48533E-02   -0.22618E-02  8352   0.172E+00    0.280E-01
DAV:   9    -0.461596424039E+03   -0.14237E-03   -0.61266E-03  8632   0.291E-01    0.277E-01
DAV:  10    -0.461595152449E+03    0.12716E-02   -0.18364E-03  8664   0.524E-01    0.478E-02
DAV:  11    -0.461595217808E+03   -0.65359E-04   -0.57099E-04  8432   0.868E-02    0.252E-02
DAV:  12    -0.461595215846E+03    0.19620E-05   -0.10057E-04  8160   0.415E-02    0.156E-02
DAV:  13    -0.461595214574E+03    0.12717E-05   -0.59722E-06  4352   0.279E-02
   1 F= -.46159521E+03 E0= -.46159521E+03  d E =-.179955E-08
  in kB      98.66851    98.03014    98.43283    -0.12204    -0.17575     0.16693
  external pressure =       98.38 kB  Pullay stress =        0.00 kB

P2 at 10 GPa, as DFT relaxed it:
P-1; a 6.434, b 6.873, c 12.836, α 89.4, β 87.2, γ 75.3
Ti 2i 0.277 0.581 0.297
Si 2i 0.176 0.387 0.096
Si 2i 0.501 0.754 0.498
Si 2i 0.290 0.048 0.294
Pb 2i 0.228 0.849 0.903
Se 2i 0.423 0.255 0.685
Se 2i 0.448 0.763 0.684
Se 2i 0.441 0.546 0.115
Se 2i 0.367 0.038 0.111
Se 2i 0.230 0.564 0.492
Se 2i 0.223 0.069 0.480
Se 2i 0.013 0.369 0.263
Se 2i 0.097 0.300 0.934
Se 2i 0.993 0.116 0.720
Ti has 6 Se at 2.36–2.58 Å; Si has 5 or 6 Se at 2.26–2.50 Å; Pb has 8 Se at 2.89–3.28 Å.

VASP's OSZICAR for P2 at 10 GPa, and the stress from its OUTCAR, to which the script adds a correction for the finite basis (the Pulay stress):
       N       E                     dE             d eps       ncg     rms          rms(c)
DAV:   1    -0.461457033652E+03   -0.46146E+03   -0.54684E+00  6776   0.960E+00    0.318E+00
DAV:   2    -0.461415612536E+03    0.41421E-01   -0.48945E-01  8864   0.496E+00    0.279E+00
DAV:   3    -0.461406556277E+03    0.90563E-02   -0.13923E-01  8784   0.374E+00    0.225E+00
DAV:   4    -0.461402389369E+03    0.41669E-02   -0.11543E-01  8808   0.230E+00    0.434E-01
DAV:   5    -0.461395455247E+03    0.69341E-02   -0.31762E-02  8168   0.926E-01    0.366E-01
DAV:   6    -0.461395966403E+03   -0.51116E-03   -0.45787E-03  8664   0.282E-01    0.562E-02
DAV:   7    -0.461395923530E+03    0.42872E-04   -0.37199E-04  7976   0.124E-01    0.286E-02
DAV:   8    -0.461395920768E+03    0.27620E-05   -0.15647E-04  7008   0.425E-02    0.120E-02
DAV:   9    -0.461395917865E+03    0.29034E-05   -0.11262E-05  4360   0.279E-02
   1 F= -.46139592E+03 E0= -.46139592E+03  d E =-.329182E-19
  in kB      99.05764    98.68651    98.68941    -0.12344    -0.03140     0.14518
  external pressure =       98.81 kB  Pullay stress =        0.00 kB

P4 at 10 GPa, as DFT relaxed it:
Pm; a 11.266, b 3.441, c 14.985, α 90.0, β 111.1, γ 90.0
Ti 1b 0.739 0.500 0.008
Ti 1b 0.537 0.500 0.738
Si 1a 0.243 0.000 0.568
Si 1b 0.975 0.500 0.428
Si 1a 0.848 0.000 0.734
Si 1a 0.016 0.000 0.204
Si 1a 0.430 0.000 0.009
Si 1a 0.468 0.000 0.253
Pb 1b 0.595 0.500 0.471
Pb 1b 0.091 0.500 0.953
Se 1b 0.379 0.500 0.549
Se 1b 0.607 0.500 0.269
Se 1b 0.158 0.500 0.209
Se 1b 0.856 0.500 0.629
Se 1b 0.106 0.500 0.593
Se 1a 0.620 0.000 0.651
Se 1a 0.108 0.000 0.395
Se 1b 0.874 0.500 0.223
Se 1a 0.071 0.000 0.804
Se 1a 0.914 0.000 0.037
Se 1b 0.803 0.500 0.836
Se 1a 0.386 0.000 0.364
Se 1b 0.339 0.500 0.908
Se 1a 0.641 0.000 0.096
Se 1a 0.317 0.000 0.107
Se 1a 0.598 0.000 0.886
Se 1a 0.362 0.000 0.731
Se 1a 0.833 0.000 0.427
Ti has 8 Se at 2.54–3.02 Å; Si has 4 to 6 Se at 2.18–2.68 Å; Pb has 8 or 9 Se at 2.76–3.44 Å.

VASP's OSZICAR for P4 at 10 GPa, and the stress from its OUTCAR, to which the script adds a correction for the finite basis (the Pulay stress):
       N       E                     dE             d eps       ncg     rms          rms(c)
DAV:   1    -0.469789108778E+03   -0.46979E+03   -0.22342E+01  6920   0.557E+01    0.126E+01
DAV:   2    -0.466301525380E+03    0.34876E+01   -0.34717E+01  6880   0.527E+01    0.242E+01
DAV:   3    -0.463114551485E+03    0.31870E+01   -0.45445E+01  6624   0.744E+01    0.969E+00
DAV:   4    -0.462194519331E+03    0.92003E+00   -0.54053E+00  6704   0.898E+00    0.807E+00
DAV:   5    -0.461092864155E+03    0.11017E+01   -0.71924E-01  7208   0.571E+00    0.572E+00
DAV:   6    -0.460427370095E+03    0.66549E+00   -0.13349E+00  7152   0.114E+01    0.259E+00
DAV:   7    -0.460526017965E+03   -0.98648E-01   -0.10006E+00  6864   0.924E+00    0.242E+00
DAV:   8    -0.460426545032E+03    0.99473E-01   -0.12645E-01  7024   0.265E+00    0.125E+00
DAV:   9    -0.460422371391E+03    0.41736E-02   -0.24375E-02  7296   0.893E-01    0.870E-01
DAV:  10    -0.460410211690E+03    0.12160E-01   -0.27501E-02  7360   0.138E+00    0.925E-02
DAV:  11    -0.460411381306E+03   -0.11696E-02   -0.51824E-03  6448   0.300E-01    0.680E-02
DAV:  12    -0.460411427826E+03   -0.46521E-04   -0.61162E-04  7200   0.142E-01    0.824E-02
DAV:  13    -0.460411346625E+03    0.81201E-04   -0.38948E-04  6792   0.202E-01    0.368E-02
DAV:  14    -0.460411325083E+03    0.21542E-04   -0.71550E-05  4872   0.677E-02    0.583E-03
DAV:  15    -0.460411328836E+03   -0.37529E-05   -0.19897E-05  3832   0.412E-02
   1 F= -.46041133E+03 E0= -.46041129E+03  d E =-.822221E-04
  in kB      99.44390    98.97371    98.97971     0.00000     0.00000     0.00984
  external pressure =       99.13 kB  Pullay stress =        0.00 kB

PbSe at 10 GPa, as DFT relaxed it:
Cmcm; a 4.066, b 11.133, c 4.284, α 90.0, β 90.0, γ 90.0
Pb 4c 0.000 0.881 0.250
Se 4c 0.000 0.634 0.250
Pb has 5 Se at 2.75–2.96 Å.

VASP's OSZICAR for PbSe at 10 GPa, and the stress from its OUTCAR, to which the script adds a correction for the finite basis (the Pulay stress):
       N       E                     dE             d eps       ncg     rms          rms(c)
DAV:   1    -0.141581716489E+03   -0.14158E+03   -0.69256E-01  6032   0.789E+00    0.683E-01
DAV:   2    -0.141568363095E+03    0.13353E-01   -0.56578E-02  6976   0.187E+00    0.323E-01
DAV:   3    -0.141567504291E+03    0.85880E-03   -0.16341E-02  6608   0.749E-01    0.108E-01
DAV:   4    -0.141567743873E+03   -0.23958E-03   -0.16290E-03  7008   0.285E-01    0.722E-02
DAV:   5    -0.141567844260E+03   -0.10039E-03   -0.19208E-04  6392   0.146E-01    0.107E-02
DAV:   6    -0.141567843716E+03    0.54401E-06   -0.16101E-05  6264   0.718E-02    0.543E-03
DAV:   7    -0.141567843485E+03    0.23098E-06   -0.18286E-06  4688   0.121E-02
   1 F= -.14156784E+03 E0= -.14156784E+03  d E =-.256165E-27
  in kB      97.24401   102.33730    97.72189     0.00000     0.00000     0.00000
  external pressure =       99.10 kB  Pullay stress =        0.00 kB

TiSe2 at 10 GPa, as DFT relaxed it:
P-3m1; a 3.406, b 3.406, c 5.577, α 90.0, β 90.0, γ 120.0
Ti 1a 0.000 0.000 0.000
Se 2d 0.667 0.333 0.275
Ti has 6 Se at 2.49 Å.

VASP's OSZICAR for TiSe2 at 10 GPa, and the stress from its OUTCAR, to which the script adds a correction for the finite basis (the Pulay stress):
       N       E                     dE             d eps       ncg     rms          rms(c)
DAV:   1    -0.469265768301E+02   -0.46927E+02   -0.82809E-01  7456   0.801E+00    0.138E+00
DAV:   2    -0.469385982702E+02   -0.12021E-01   -0.83238E-01  7168   0.855E+00    0.155E+00
DAV:   3    -0.468879042855E+02    0.50694E-01   -0.29305E-01  7972   0.514E+00    0.234E-01
DAV:   4    -0.468907925477E+02   -0.28883E-02   -0.76239E-03  5652   0.466E-01    0.635E-02
DAV:   5    -0.468906737995E+02    0.11875E-03   -0.51786E-04  7704   0.189E-01    0.297E-02
DAV:   6    -0.468906698346E+02    0.39649E-05   -0.76478E-05  6952   0.514E-02    0.547E-03
DAV:   7    -0.468906710543E+02   -0.12197E-05   -0.32099E-06  6208   0.127E-02    0.332E-03
DAV:   8    -0.468906718860E+02   -0.83171E-06   -0.49067E-07  3348   0.546E-03
   1 F= -.46890672E+02 E0= -.46888956E+02  d E =-.343193E-02
  in kB      95.61278    95.61278    95.48134    -0.00000     0.00000     0.00000
  external pressure =       95.57 kB  Pullay stress =        0.00 kB

SiSe2 at 10 GPa, as DFT relaxed it:
P-3m1; a 3.393, b 3.393, c 5.540, α 90.0, β 90.0, γ 120.0
Si 1a 0.000 0.000 0.000
Se 2d 0.667 0.333 0.746
Si has 6 Se at 2.41 Å.

VASP's OSZICAR for SiSe2 at 10 GPa, and the stress from its OUTCAR, to which the script adds a correction for the finite basis (the Pulay stress):
       N       E                     dE             d eps       ncg     rms          rms(c)
DAV:   1    -0.379975717840E+02   -0.37998E+02   -0.88318E-01  2848   0.277E+00    0.129E+00
DAV:   2    -0.379634580689E+02    0.34114E-01   -0.16352E-01  2640   0.105E+00    0.890E-01
DAV:   3    -0.379644062300E+02   -0.94816E-03   -0.10345E-02  2896   0.346E-01    0.449E-01
DAV:   4    -0.379647258379E+02   -0.31961E-03   -0.11464E-03  2944   0.130E-01    0.298E-02
DAV:   5    -0.379647304635E+02   -0.46256E-05   -0.37580E-05  2720   0.229E-02    0.872E-03
DAV:   6    -0.379647323841E+02   -0.19206E-05   -0.48916E-06  2992   0.771E-03    0.354E-03
DAV:   7    -0.379647328404E+02   -0.45633E-06   -0.42700E-07  2048   0.243E-03
   1 F= -.37964733E+02 E0= -.37964733E+02  d E =-.353056E-13
  in kB      96.82317    96.82317    99.25089    -0.00000     0.00000     0.00000
  external pressure =       97.63 kB  Pullay stress =        0.00 kB
